# HSE06 under pressure for F2-1: YScAl16Hg2O28

Its self-consistent runs, the preliminary ones and those for corrections included. Energies and band edges depend on the cutoff and k-points, and different programs and functionals share no zero. A gap that is reported also takes in k-points off these meshes
| Program | Functional | Cutoff (eV) | Cell | Å³/atom | k-points | Energy (eV) | Band edges on its mesh (eV) | Pressure (GPa) | Largest force (eV/Å) |
| --- | --- | --- | --- | --- | --- | --- | --- | --- | --- |
| Our DFT code | r2scan+rvv10 | 500 | Y1Hg2Sc1Al16O28 | 10.428 | 38 | −58275.98622 | 7.6197 10.5559 | 0.180 | 0.0008 |
| Our DFT code | r2scan+rvv10 | 500 | Y1Hg2Sc1Al16O28 | 10.533 | 38 | −58275.94201 | 7.4990 10.4080 | −1.549 | 0.0014 |
| Our DFT code | r2scan+rvv10 | 500 | Y1Hg2Sc1Al16O28 | 10.533 | 38 | −58275.93862 | 7.4674 10.4419 | −1.608 | 0.0016 |
| Our DFT code | r2scan+rvv10 | 500 | Y1Hg2Sc1Al16O28 | 10.533 | 38 | −58275.95014 | 7.4314 10.4062 | −1.169 | 0.0008 |
| Our DFT code | r2scan+rvv10 | 500 | Y1Hg2Sc1Al16O28 | 10.428 | 38 | −58275.97143 | 7.6036 10.5379 | 0.168 | 0.0019 |
| Our DFT code | r2scan+rvv10 | 500 | Y1Hg2Sc1Al16O28 | 10.428 | 38 | −58275.97179 | 7.6146 10.6216 | 0.277 | 0.0015 |
| Our DFT code | r2scan+rvv10 | 500 | Y1Hg2Sc1Al16O28 | 10.428 | 38 | −58275.95207 | 7.6305 10.5260 | 0.217 | 0.0017 |
| Our DFT code | r2scan+rvv10 | 500 | Y1Hg2Sc1Al16O28 | 10.222 | 38 | −58275.87444 | 7.9437 10.8250 | 3.517 | 0.0004 |
| Our DFT code | r2scan+rvv10 | 500 | Y1Hg2Sc1Al16O28 | 10.639 | 38 | −58275.89877 | 7.2964 10.2965 | −2.876 | 0.0006 |
| Our DFT code | hse06 | 500 | Y1Hg2Sc1Al16O28 | 10.428 | 7 | −58178.69954 | 7.0340 10.8282 |  |  |
| Our DFT code | r2scan+rvv10 | 500 | Y1Hg2Sc1Al16O28 | 10.222 | 14 | −58275.87453 | 7.9315 10.9460 |  |  |
| Our DFT code | r2scan+rvv10 | 500 | Y1Hg2Sc1Al16O28 | 10.428 | 14 | −58275.98619 | 7.6106 10.6673 |  |  |
| Our DFT code | r2scan+rvv10 | 500 | Y1Hg2Sc1Al16O28 | 10.639 | 14 | −58275.89884 | 7.2903 10.3999 |  |  |
| Our DFT code | hse06 | 500 | Y1Hg2Sc1Al16O28 | 10.222 | 7 | −58178.51381 | 7.3784 11.0567 |  |  |
| Our DFT code | hse06 | 500 | Y1Hg2Sc1Al16O28 | 10.428 | 7 | −58178.69635 | 7.0446 10.7986 |  |  |
| Our DFT code | hse06 | 500 | Y1Hg2Sc1Al16O28 | 10.639 | 7 | −58178.68259 | 6.7108 10.5499 |  |  |
